# A comparison of methods: TiXeO3 (part 2 of 2)

The nominal charges in TiXeO3 are Ti +4, Xe +2 and O -2.

VASP's OUTCAR for polymorph S5, relaxed in r2SCAN+rVV10
  FREE ENERGIE OF THE ION-ELECTRON SYSTEM (eV)
  ---------------------------------------------------
  free  energy   TOTEN  =      -786.58854670 eV
  energy  without entropy=     -786.58854670  energy(sigma->0) =     -786.58854670
  in kB      -3.25068    -2.93573    -3.10225    -0.03492    -0.00178     0.00216
  external pressure =       -3.10 kB  Pullay stress =        0.00 kB
 VOLUME and BASIS-vectors are now :
 -----------------------------------------------------------------------------
  energy-cutoff  :      600.00
  volume of cell :     1372.91
      direct lattice vectors                 reciprocal lattice vectors
     7.423246311  0.000211238 -0.001796570     0.134710623 -0.000142568 -0.005506616
     0.009564855  8.972066174  0.001698783    -0.000006714  0.111459826 -0.014637895
     0.845510613  2.707262747 20.613985312     0.000011741 -0.000009198  0.048511482
  length of vectors
     7.423246531  8.972071434 20.808184693     0.134823200  0.112416906  0.048511484

VASP's OUTCAR for polymorph S8, relaxed in r2SCAN+D3(BJ)
  FREE ENERGIE OF THE ION-ELECTRON SYSTEM (eV)
  ---------------------------------------------------
  free  energy   TOTEN  =      -807.28204662 eV
  energy  without entropy=     -807.28204662  energy(sigma->0) =     -807.28204662
 Edisp (eV)   -4.49411
  in kB      -3.35998    -2.97459    -2.94213     0.07473    -0.04108    -0.00994
  external pressure =       -3.09 kB  Pullay stress =        0.00 kB
 VOLUME and BASIS-vectors are now :
 -----------------------------------------------------------------------------
  energy-cutoff  :      600.00
  volume of cell :     1394.53
      direct lattice vectors                 reciprocal lattice vectors
     7.432975338 -0.001116659  0.000019185     0.134535674 -0.000034158 -0.020244039
     0.003409344  8.976285235  0.007511632     0.000016777  0.111417188 -0.014978453
     3.146122398  2.809693563 20.903423205    -0.000000130 -0.000040038  0.047844455
  length of vectors
     7.432975422  8.976289025 21.324764142     0.136050248  0.112419500  0.047844472

VASP's OUTCAR for polymorph S8, relaxed in r2SCAN+D4
  FREE ENERGIE OF THE ION-ELECTRON SYSTEM (eV)
  ---------------------------------------------------
  free  energy   TOTEN  =      -806.30993602 eV
  energy  without entropy=     -806.30993602  energy(sigma->0) =     -806.30993602
  Edisp (eV):   -3.49923
  in kB      -3.21403    -2.93470    -2.68013     0.15136    -0.06929    -0.02397
  external pressure =       -2.94 kB  Pullay stress =        0.00 kB
 VOLUME and BASIS-vectors are now :
 -----------------------------------------------------------------------------
  energy-cutoff  :      600.00
  volume of cell :     1404.69
      direct lattice vectors                 reciprocal lattice vectors
     7.432416365 -0.002291568 -0.003152512     0.134537233 -0.000010513 -0.020060884
     0.001989725  8.985485827  0.008634892     0.000027999  0.111304898 -0.014897746
     3.136707662  2.814625245 21.034685159     0.000020152 -0.000045693  0.047543635
  length of vectors
     7.432417386  8.985490196 21.452716144     0.136024653  0.112297480  0.047543661

VASP's OUTCAR for polymorph S8, relaxed in r2SCAN+rVV10
  FREE ENERGIE OF THE ION-ELECTRON SYSTEM (eV)
  ---------------------------------------------------
  free  energy   TOTEN  =      -786.59976545 eV
  energy  without entropy=     -786.59976545  energy(sigma->0) =     -786.59976545
  in kB      -3.28903    -3.14593    -3.19243    -0.01083    -0.02953     0.01498
  external pressure =       -3.21 kB  Pullay stress =        0.00 kB
 VOLUME and BASIS-vectors are now :
 -----------------------------------------------------------------------------
  energy-cutoff  :      600.00
  volume of cell :     1363.11
      direct lattice vectors                 reciprocal lattice vectors
     7.426929066 -0.000647414  0.001942743     0.134650547 -0.000083719 -0.020647320
     0.005536445  8.971544517 -0.000271289     0.000013696  0.111463059 -0.015213239
     3.138820733  2.791910055 20.458354083    -0.000012786  0.000001486  0.048881546
  length of vectors
     7.426929348  8.971546229 20.885191145     0.136224405  0.112496473  0.048881548

VASP's OUTCAR for polymorph S4, relaxed in r2SCAN+D3(BJ)
  FREE ENERGIE OF THE ION-ELECTRON SYSTEM (eV)
  ---------------------------------------------------
  free  energy   TOTEN  =      -807.26927481 eV
  energy  without entropy=     -807.26927481  energy(sigma->0) =     -807.26927481
 Edisp (eV)   -4.47984
  in kB      -3.33156    -2.79729    -3.09643     0.03339    -0.03993     0.01750
  external pressure =       -3.08 kB  Pullay stress =        0.00 kB
 VOLUME and BASIS-vectors are now :
 -----------------------------------------------------------------------------
  energy-cutoff  :      600.00
  volume of cell :     1404.27
      direct lattice vectors                 reciprocal lattice vectors
     7.432520544  0.000301321 -0.001225938     0.134543082 -0.000001966 -0.004716200
     0.000391734  8.972004827  0.007435080    -0.000004974  0.111460098 -0.002761537
     0.738189637  0.521784832 21.058749953     0.000007834 -0.000039353  0.047486900
  length of vectors
     7.432520651  8.972007916 21.078143488     0.134625716  0.111494302  0.047486917

VASP's OUTCAR for polymorph S4, relaxed in r2SCAN+D4
  FREE ENERGIE OF THE ION-ELECTRON SYSTEM (eV)
  ---------------------------------------------------
  free  energy   TOTEN  =      -806.29461317 eV
  energy  without entropy=     -806.29461317  energy(sigma->0) =     -806.29461317
  Edisp (eV):   -3.48377
  in kB      -3.53158    -3.35846    -3.61378     0.06379    -0.00182     0.00116
  external pressure =       -3.50 kB  Pullay stress =        0.00 kB
 VOLUME and BASIS-vectors are now :
 -----------------------------------------------------------------------------
  energy-cutoff  :      600.00
  volume of cell :     1415.27
      direct lattice vectors                 reciprocal lattice vectors
     7.432217849 -0.000137551 -0.002111537     0.134548013  0.000010201 -0.004668601
    -0.000138097  8.981176836  0.015644164     0.000001253  0.111348933 -0.002841576
     0.735677002  0.541088736 21.203223804     0.000013398 -0.000082154  0.047164271
  length of vectors
     7.432218150  8.981190462 21.222881457     0.134628985  0.111385185  0.047164345

VASP's OUTCAR for polymorph S4, relaxed in r2SCAN+rVV10
  FREE ENERGIE OF THE ION-ELECTRON SYSTEM (eV)
  ---------------------------------------------------
  free  energy   TOTEN  =      -786.56572568 eV
  energy  without entropy=     -786.56572568  energy(sigma->0) =     -786.56572568
  in kB      -3.22345    -2.70236    -3.10128     0.11212    -0.07618    -0.01877
  external pressure =       -3.01 kB  Pullay stress =        0.00 kB
 VOLUME and BASIS-vectors are now :
 -----------------------------------------------------------------------------
  energy-cutoff  :      600.00
  volume of cell :     1369.67
      direct lattice vectors                 reciprocal lattice vectors
     7.426892008 -0.003563917 -0.009448769     0.134639402 -0.000069541 -0.005022057
     0.004320137  8.966162108 -0.008333805     0.000049907  0.111527777 -0.002838555
     0.767422436  0.523120044 20.567055023     0.000061875  0.000045159  0.048617991
  length of vectors
     7.426898873  8.966167022 20.588014573     0.134733049  0.111563905  0.048618051

VASP's OUTCAR for polymorph S133, relaxed in r2SCAN+D3(BJ)
  FREE ENERGIE OF THE ION-ELECTRON SYSTEM (eV)
  ---------------------------------------------------
  free  energy   TOTEN  =      -807.23586104 eV
  energy  without entropy=     -807.23586104  energy(sigma->0) =     -807.23586104
 Edisp (eV)   -4.46732
  in kB      -3.32834    -3.21711    -3.23112     0.04861    -0.05228     0.03161
  external pressure =       -3.26 kB  Pullay stress =        0.00 kB
 VOLUME and BASIS-vectors are now :
 -----------------------------------------------------------------------------
  energy-cutoff  :      600.00
  volume of cell :     1402.31
      direct lattice vectors                 reciprocal lattice vectors
     4.765212139 -0.000387792 -0.000329803     0.209851610 -0.025812993 -0.007729870
     1.723489833 14.008674256  0.009224850     0.000004651  0.071394801 -0.016751757
     1.380269805  4.929593678 21.009962769     0.000003292 -0.000031753  0.047603701
  length of vectors
     4.765212166 14.114299725 21.624628878     0.211574478  0.073333751  0.047603712

VASP's OUTCAR for polymorph S133, relaxed in r2SCAN+D4
  FREE ENERGIE OF THE ION-ELECTRON SYSTEM (eV)
  ---------------------------------------------------
  free  energy   TOTEN  =      -806.27135353 eV
  energy  without entropy=     -806.27135353  energy(sigma->0) =     -806.27135353
  Edisp (eV):   -3.46676
  in kB      -3.36692    -3.35043    -3.20580     0.04728    -0.04849     0.04679
  external pressure =       -3.31 kB  Pullay stress =        0.00 kB
 VOLUME and BASIS-vectors are now :
 -----------------------------------------------------------------------------
  energy-cutoff  :      600.00
  volume of cell :     1421.13
      direct lattice vectors                 reciprocal lattice vectors
     4.766915157  0.001111932  0.000253157     0.209785711 -0.025857086 -0.007641962
     1.728514091 14.018163461  0.019458206    -0.000015764  0.071361000 -0.016595515
     1.384816575  4.947826729 21.274424941    -0.000002482 -0.000064961  0.047020065
  length of vectors
     4.766915294 14.124342335 21.886065495     0.211511307  0.073265297  0.047020110

VASP's OUTCAR for polymorph S133, relaxed in r2SCAN+rVV10
  FREE ENERGIE OF THE ION-ELECTRON SYSTEM (eV)
  ---------------------------------------------------
  free  energy   TOTEN  =      -786.57937269 eV
  energy  without entropy=     -786.57937269  energy(sigma->0) =     -786.57937269
  in kB      -3.17815    -3.09296    -2.87553     0.06099    -0.01506    -0.04176
  external pressure =       -3.05 kB  Pullay stress =        0.00 kB
 VOLUME and BASIS-vectors are now :
 -----------------------------------------------------------------------------
  energy-cutoff  :      600.00
  volume of cell :     1365.35
      direct lattice vectors                 reciprocal lattice vectors
     4.763102161  0.021234474  0.004726065     0.210065993 -0.024926659 -0.007719353
     1.661474572 14.007106319 -0.016977857    -0.000301242  0.071407176 -0.017234054
     1.339143603  4.946143772 20.470329474    -0.000048749  0.000064979  0.048838681
  length of vectors
     4.763151838 14.105311533 21.101943810     0.211680534  0.073458071  0.048838748

VASP's OUTCAR for polymorph S83, relaxed in r2SCAN+D3(BJ)
  FREE ENERGIE OF THE ION-ELECTRON SYSTEM (eV)
  ---------------------------------------------------
  free  energy   TOTEN  =      -538.20013258 eV
  energy  without entropy=     -538.20013258  energy(sigma->0) =     -538.20013258
 Edisp (eV)   -3.01977
  in kB      -3.89853    -3.64362    -3.12743    -0.07379    -0.05853     0.02951
  external pressure =       -3.56 kB  Pullay stress =        0.00 kB
 VOLUME and BASIS-vectors are now :
 -----------------------------------------------------------------------------
  energy-cutoff  :      600.00
  volume of cell :      915.01
      direct lattice vectors                 reciprocal lattice vectors
     4.772088521  0.001995926 -0.003556925     0.209570357 -0.046041857 -0.001011876
     2.051332219  9.337210627 -0.004045784    -0.000059850  0.107102763 -0.020197440
     0.950058807  3.873102915 20.535432631     0.000036288  0.000013126  0.048692166
  length of vectors
     4.772090264  9.559889253 20.919070994     0.214570760  0.108990559  0.048692181

VASP's OUTCAR for polymorph S83, relaxed in r2SCAN+D4
  FREE ENERGIE OF THE ION-ELECTRON SYSTEM (eV)
  ---------------------------------------------------
  free  energy   TOTEN  =      -537.55184464 eV
  energy  without entropy=     -537.55184464  energy(sigma->0) =     -537.55184464
  Edisp (eV):   -2.34960
  in kB      -3.43657    -3.30420    -2.71354    -0.06501    -0.08084     0.03481
  external pressure =       -3.15 kB  Pullay stress =        0.00 kB
 VOLUME and BASIS-vectors are now :
 -----------------------------------------------------------------------------
  energy-cutoff  :      600.00
  volume of cell :      924.87
      direct lattice vectors                 reciprocal lattice vectors
     4.771579986 -0.000821707 -0.004893703     0.209565320 -0.045893608 -0.000940796
     2.045599704  9.340961292 -0.003886308    -0.000002076  0.107047497 -0.019998777
     0.942004503  3.876180271 20.747940626     0.000049429  0.000009226  0.048193587
  length of vectors
     4.771582566  9.562324566 21.127924323     0.214533754  0.108899576  0.048193613

VASP's OUTCAR for polymorph S83, relaxed in r2SCAN+rVV10
  FREE ENERGIE OF THE ION-ELECTRON SYSTEM (eV)
  ---------------------------------------------------
  free  energy   TOTEN  =      -524.43067601 eV
  energy  without entropy=     -524.43067601  energy(sigma->0) =     -524.43067601
  in kB      -3.38187    -3.41447    -3.39032     0.01979    -0.08368    -0.00183
  external pressure =       -3.40 kB  Pullay stress =        0.00 kB
 VOLUME and BASIS-vectors are now :
 -----------------------------------------------------------------------------
  energy-cutoff  :      600.00
  volume of cell :      897.24
      direct lattice vectors                 reciprocal lattice vectors
     4.765948632 -0.021506488 -0.004673824     0.209608601 -0.046943327 -0.001410074
     2.086886796  9.318118071  0.004225270     0.000463736  0.107223249 -0.020508783
     0.999477697  3.856496891 20.184991911     0.000048438 -0.000033314  0.049545725
  length of vectors
     4.765999448  9.548949614 20.574387533     0.214805563  0.109167991  0.049545760

VASP's OUTCAR for Xe, relaxed in r2SCAN+D3(BJ)
  FREE ENERGIE OF THE ION-ELECTRON SYSTEM (eV)
  ---------------------------------------------------
  free  energy   TOTEN  =       -23.94320589 eV
  energy  without entropy=      -23.94320589  energy(sigma->0) =      -23.94320589
 Edisp (eV)   -0.08506
  in kB      -0.12531    -0.12531    -0.12531    -0.00000     0.00000    -0.00000
  external pressure =       -0.13 kB  Pullay stress =        0.00 kB
 VOLUME and BASIS-vectors are now :
 -----------------------------------------------------------------------------
  energy-cutoff  :      600.00
  volume of cell :       61.34
      direct lattice vectors                 reciprocal lattice vectors
     0.000000000  3.130199707  3.130199707    -0.159734217  0.159734217  0.159734217
     3.130199707 -0.000000000  3.130199707     0.159734217 -0.159734217  0.159734217
     3.130199707  3.130199707 -0.000000000     0.159734217  0.159734217 -0.159734217
  length of vectors
     4.426770878  4.426770878  4.426770878     0.276667780  0.276667780  0.276667780

VASP's OUTCAR for Xe, relaxed in r2SCAN+D4
  FREE ENERGIE OF THE ION-ELECTRON SYSTEM (eV)
  ---------------------------------------------------
  free  energy   TOTEN  =       -23.92779488 eV
  energy  without entropy=      -23.92779488  energy(sigma->0) =      -23.92779488
  Edisp (eV):   -0.06844
  in kB      -0.08468    -0.08468    -0.08468    -0.00000     0.00000     0.00000
  external pressure =       -0.08 kB  Pullay stress =        0.00 kB
 VOLUME and BASIS-vectors are now :
 -----------------------------------------------------------------------------
  energy-cutoff  :      600.00
  volume of cell :       62.32
      direct lattice vectors                 reciprocal lattice vectors
     0.000000000  3.146809164  3.146809164    -0.158891110  0.158891110  0.158891110
     3.146809164 -0.000000000  3.146809164     0.158891110 -0.158891110  0.158891110
     3.146809164  3.146809164 -0.000000000     0.158891110  0.158891110 -0.158891110
  length of vectors
     4.450260198  4.450260198  4.450260198     0.275207475  0.275207475  0.275207475

VASP's OUTCAR for Xe, relaxed in r2SCAN+rVV10
  FREE ENERGIE OF THE ION-ELECTRON SYSTEM (eV)
  ---------------------------------------------------
  free  energy   TOTEN  =       -23.42334186 eV
  energy  without entropy=      -23.42334186  energy(sigma->0) =      -23.42334186
  in kB      -0.16339    -0.16339    -0.16339     0.00000    -0.00000     0.00000
  external pressure =       -0.16 kB  Pullay stress =        0.00 kB
 VOLUME and BASIS-vectors are now :
 -----------------------------------------------------------------------------
  energy-cutoff  :      600.00
  volume of cell :       57.61
      direct lattice vectors                 reciprocal lattice vectors
    -0.000000000  3.065376529  3.065376529    -0.163112099  0.163112099  0.163112099
     3.065376529  0.000000000  3.065376529     0.163112099 -0.163112099  0.163112099
     3.065376529  3.065376529  0.000000000     0.163112099  0.163112099 -0.163112099
  length of vectors
     4.335097060  4.335097060  4.335097060     0.282518443  0.282518443  0.282518443

VASP's OUTCAR for TiO2 (Pbcn), relaxed in r2SCAN+D3(BJ)
  FREE ENERGIE OF THE ION-ELECTRON SYSTEM (eV)
  ---------------------------------------------------
  free  energy   TOTEN  =      -150.32388785 eV
  energy  without entropy=     -150.32388785  energy(sigma->0) =     -150.32388785
 Edisp (eV)   -1.44038
  in kB     -11.35448   -11.38970   -11.40023     0.00000     0.00000     0.00000
  external pressure =      -11.38 kB  Pullay stress =        0.00 kB
 VOLUME and BASIS-vectors are now :
 -----------------------------------------------------------------------------
  energy-cutoff  :      600.00
  volume of cell :      121.56
      direct lattice vectors                 reciprocal lattice vectors
    -4.532512090  0.000000000  0.000000000    -0.220628204 -0.000000000 -0.000000000
     0.000000000  0.000000000 -4.881345767    -0.000000000 -0.000000000 -0.204861538
     0.000000000 -5.494135690  0.000000000    -0.000000000 -0.182012250 -0.000000000
  length of vectors
     4.532512090  4.881345767  5.494135690     0.220628204  0.204861538  0.182012250

VASP's OUTCAR for TiO2 (Pbcn), relaxed in r2SCAN+D4
  FREE ENERGIE OF THE ION-ELECTRON SYSTEM (eV)
  ---------------------------------------------------
  free  energy   TOTEN  =      -149.90295280 eV
  energy  without entropy=     -149.90295280  energy(sigma->0) =     -149.90295280
  Edisp (eV):   -1.01804
  in kB     -12.10176   -11.92333   -12.07455     0.00000     0.00000     0.00000
  external pressure =      -12.03 kB  Pullay stress =        0.00 kB
 VOLUME and BASIS-vectors are now :
 -----------------------------------------------------------------------------
  energy-cutoff  :      600.00
  volume of cell :      121.71
      direct lattice vectors                 reciprocal lattice vectors
    -4.534793256  0.000000000  0.000000000    -0.220517220 -0.000000000 -0.000000000
     0.000000000  0.000000000 -4.882727658    -0.000000000 -0.000000000 -0.204803559
     0.000000000 -5.496654709  0.000000000    -0.000000000 -0.181928837 -0.000000000
  length of vectors
     4.534793256  4.882727658  5.496654709     0.220517220  0.204803559  0.181928837

VASP's OUTCAR for TiO2 (Pbcn), relaxed in r2SCAN+rVV10
  FREE ENERGIE OF THE ION-ELECTRON SYSTEM (eV)
  ---------------------------------------------------
  free  energy   TOTEN  =      -146.45328980 eV
  energy  without entropy=     -146.45328980  energy(sigma->0) =     -146.45328980
  in kB     -11.88880   -11.64064   -11.93146     0.00000     0.00000     0.00000
  external pressure =      -11.82 kB  Pullay stress =        0.00 kB
 VOLUME and BASIS-vectors are now :
 -----------------------------------------------------------------------------
  energy-cutoff  :      600.00
  volume of cell :      121.78
      direct lattice vectors                 reciprocal lattice vectors
    -4.534575554  0.000000000  0.000000000    -0.220527806 -0.000000000 -0.000000000
     0.000000000  0.000000000 -4.885258840    -0.000000000 -0.000000000 -0.204697444
     0.000000000 -5.497175660  0.000000000    -0.000000000 -0.181911596 -0.000000000
  length of vectors
     4.534575554  4.885258840  5.497175660     0.220527806  0.204697444  0.181911596

VASP's OUTCAR for O, relaxed in r2SCAN+D3(BJ)
  FREE ENERGIE OF THE ION-ELECTRON SYSTEM (eV)
  ---------------------------------------------------
  free  energy   TOTEN  =       -48.51325705 eV
  energy  without entropy=      -48.51325705  energy(sigma->0) =      -48.51325705
 Edisp (eV)   -0.17687
  in kB      -2.85799    -2.92238    -2.79748    -0.03056     0.06279     0.09361
  external pressure =       -2.86 kB  Pullay stress =        0.00 kB
 VOLUME and BASIS-vectors are now :
 -----------------------------------------------------------------------------
  energy-cutoff  :      600.00
  volume of cell :      143.58
      direct lattice vectors                 reciprocal lattice vectors
     3.357585093  0.003427615 -0.007455070     0.297875397  0.000099993  0.019092289
    -0.001393211  4.061642081  0.000464457    -0.000249926  0.246205681  0.000637290
    -0.674892838 -0.027940727 10.529736375     0.000210907 -0.000010789  0.094982629
  length of vectors
     3.357595119  4.061642346 10.551379491     0.298486645  0.246206633  0.094982863

VASP's OUTCAR for O, relaxed in r2SCAN+D4
  FREE ENERGIE OF THE ION-ELECTRON SYSTEM (eV)
  ---------------------------------------------------
  free  energy   TOTEN  =       -48.51832367 eV
  energy  without entropy=      -48.51832367  energy(sigma->0) =      -48.51832367
  Edisp (eV):   -0.18335
  in kB      -2.70331    -2.83276    -2.65377    -0.00439     0.03801     0.02262
  external pressure =       -2.73 kB  Pullay stress =        0.00 kB
 VOLUME and BASIS-vectors are now :
 -----------------------------------------------------------------------------
  energy-cutoff  :      600.00
  volume of cell :      142.35
      direct lattice vectors                 reciprocal lattice vectors
     3.343871380  0.001939196 -0.001383965     0.299062096  0.000233645  0.018523120
    -0.003167642  4.039541751  0.000189158    -0.000143292  0.247552689  0.000653622
    -0.652712708 -0.028203305 10.538625349     0.000039276 -0.000004413  0.094891457
  length of vectors
     3.343872229  4.039542997 10.558856640     0.299635274  0.247553593  0.094891465

VASP's OUTCAR for O, relaxed in r2SCAN+rVV10
  FREE ENERGIE OF THE ION-ELECTRON SYSTEM (eV)
  ---------------------------------------------------
  free  energy   TOTEN  =       -46.55446568 eV
  energy  without entropy=      -46.55446568  energy(sigma->0) =      -46.55446568
  in kB      -2.56599    -2.49626    -2.43150     0.05346    -0.40269    -0.05753
  external pressure =       -2.50 kB  Pullay stress =        0.00 kB
 VOLUME and BASIS-vectors are now :
 -----------------------------------------------------------------------------
  energy-cutoff  :      600.00
  volume of cell :      131.84
      direct lattice vectors                 reciprocal lattice vectors
     3.237770830  0.003182711 -0.090508693     0.309133925 -0.000146109  0.009991753
     0.001658490  3.910611074  0.005872916    -0.000259183  0.255715041 -0.000279615
    -0.336848119  0.011054503 10.421874079     0.002684817 -0.000145369  0.096038963
  length of vectors
     3.239037187  3.910615835 10.427322196     0.309295393  0.255715325  0.096076594

VASP's OUTCAR for O2 gas, relaxed in r2SCAN+D3(BJ)
  FREE ENERGIE OF THE ION-ELECTRON SYSTEM (eV)
  ---------------------------------------------------
  free  energy   TOTEN  =       -12.04109698 eV
  energy  without entropy=      -12.04109698  energy(sigma->0) =      -12.04109698
 Edisp (eV)   -0.00177
  in kB      -0.03931    -0.03340    -0.06119    -0.00003    -0.00231     0.00131
  external pressure =       -0.04 kB  Pullay stress =        0.00 kB
 VOLUME and BASIS-vectors are now :
 -----------------------------------------------------------------------------
  energy-cutoff  :      600.00
  volume of cell :     1634.34
      direct lattice vectors                 reciprocal lattice vectors
    11.284980000 -0.000000000 -0.000000000     0.088613360 -0.000000000 -0.000000000
     0.000000000 11.338940000  0.000000000     0.000000000  0.088191665 -0.000000000
     0.000000000  0.000000000 12.772320000    -0.000000000 -0.000000000  0.078294311
  length of vectors
    11.284980000 11.338940000 12.772320000     0.088613360  0.088191665  0.078294311

VASP's OUTCAR for O2 gas, relaxed in r2SCAN+D4
  FREE ENERGIE OF THE ION-ELECTRON SYSTEM (eV)
  ---------------------------------------------------
  free  energy   TOTEN  =       -12.04110728 eV
  energy  without entropy=      -12.04110728  energy(sigma->0) =      -12.04110728
  Edisp (eV):   -0.00178
  in kB      -0.03931    -0.03340    -0.06123    -0.00003    -0.00231     0.00130
  external pressure =       -0.04 kB  Pullay stress =        0.00 kB
 VOLUME and BASIS-vectors are now :
 -----------------------------------------------------------------------------
  energy-cutoff  :      600.00
  volume of cell :     1634.34
      direct lattice vectors                 reciprocal lattice vectors
    11.284980000 -0.000000000 -0.000000000     0.088613360 -0.000000000 -0.000000000
     0.000000000 11.338940000  0.000000000     0.000000000  0.088191665 -0.000000000
     0.000000000  0.000000000 12.772320000    -0.000000000 -0.000000000  0.078294311
  length of vectors
    11.284980000 11.338940000 12.772320000     0.088613360  0.088191665  0.078294311

VASP's OUTCAR for O2 gas, relaxed in r2SCAN+rVV10
  FREE ENERGIE OF THE ION-ELECTRON SYSTEM (eV)
  ---------------------------------------------------
  free  energy   TOTEN  =       -11.51832637 eV
  energy  without entropy=      -11.51832637  energy(sigma->0) =      -11.51832637
  in kB      -0.04023    -0.03436    -0.06085    -0.00006    -0.00222     0.00106
  external pressure =       -0.05 kB  Pullay stress =        0.00 kB
 VOLUME and BASIS-vectors are now :
 -----------------------------------------------------------------------------
  energy-cutoff  :      600.00
  volume of cell :     1634.34
      direct lattice vectors                 reciprocal lattice vectors
    11.284980000 -0.000000000 -0.000000000     0.088613360 -0.000000000 -0.000000000
     0.000000000 11.338940000  0.000000000     0.000000000  0.088191665 -0.000000000
     0.000000000  0.000000000 12.772320000     0.000000000 -0.000000000  0.078294311
  length of vectors
    11.284980000 11.338940000 12.772320000     0.088613360  0.088191665  0.078294311

VASP's OUTCAR for Xe gas, relaxed in r2SCAN+D3(BJ)
  FREE ENERGIE OF THE ION-ELECTRON SYSTEM (eV)
  ---------------------------------------------------
  free  energy   TOTEN  =       -23.80493258 eV
  energy  without entropy=      -23.80493258  energy(sigma->0) =      -23.80493258
 Edisp (eV)   -0.00039
  in kB      -0.00470    -0.00489    -0.00493    -0.00000     0.00000     0.00000
  external pressure =       -0.00 kB  Pullay stress =        0.00 kB
 VOLUME and BASIS-vectors are now :
 -----------------------------------------------------------------------------
  energy-cutoff  :      600.00
  volume of cell :     1441.88
      direct lattice vectors                 reciprocal lattice vectors
    11.000000000  0.000000000  0.000000000     0.090909091  0.000000000  0.000000000
     0.000000000 11.300000000  0.000000000     0.000000000  0.088495575  0.000000000
     0.000000000  0.000000000 11.600000000     0.000000000  0.000000000  0.086206897
  length of vectors
    11.000000000 11.300000000 11.600000000     0.090909091  0.088495575  0.086206897

VASP's OUTCAR for Xe gas, relaxed in r2SCAN+D4
  FREE ENERGIE OF THE ION-ELECTRON SYSTEM (eV)
  ---------------------------------------------------
  free  energy   TOTEN  =       -23.80491624 eV
  energy  without entropy=      -23.80491624  energy(sigma->0) =      -23.80491624
  Edisp (eV):   -0.00037
  in kB      -0.00465    -0.00484    -0.00489     0.00000     0.00000     0.00000
  external pressure =       -0.00 kB  Pullay stress =        0.00 kB
 VOLUME and BASIS-vectors are now :
 -----------------------------------------------------------------------------
  energy-cutoff  :      600.00
  volume of cell :     1441.88
      direct lattice vectors                 reciprocal lattice vectors
    11.000000000  0.000000000  0.000000000     0.090909091  0.000000000  0.000000000
     0.000000000 11.300000000  0.000000000     0.000000000  0.088495575  0.000000000
     0.000000000  0.000000000 11.600000000     0.000000000  0.000000000  0.086206897
  length of vectors
    11.000000000 11.300000000 11.600000000     0.090909091  0.088495575  0.086206897

VASP's OUTCAR for Xe gas, relaxed in r2SCAN+rVV10
  FREE ENERGIE OF THE ION-ELECTRON SYSTEM (eV)
  ---------------------------------------------------
  free  energy   TOTEN  =       -23.25471973 eV
  energy  without entropy=      -23.25471973  energy(sigma->0) =      -23.25471973
  in kB      -0.00454    -0.00475    -0.00482     0.00000     0.00000     0.00000
  external pressure =       -0.00 kB  Pullay stress =        0.00 kB
 VOLUME and BASIS-vectors are now :
 -----------------------------------------------------------------------------
  energy-cutoff  :      600.00
  volume of cell :     1441.88
      direct lattice vectors                 reciprocal lattice vectors
    11.000000000  0.000000000  0.000000000     0.090909091  0.000000000  0.000000000
     0.000000000 11.300000000  0.000000000     0.000000000  0.088495575  0.000000000
     0.000000000  0.000000000 11.600000000     0.000000000  0.000000000  0.086206897
  length of vectors
    11.000000000 11.300000000 11.600000000     0.090909091  0.088495575  0.086206897

VASP's OUTCAR for TiO2 (I4_1/amd), relaxed in r2SCAN+D3(BJ)
  FREE ENERGIE OF THE ION-ELECTRON SYSTEM (eV)
  ---------------------------------------------------
  free  energy   TOTEN  =       -75.13649565 eV
  energy  without entropy=      -75.13649565  energy(sigma->0) =      -75.13649565
 Edisp (eV)   -0.64808
  in kB     -11.20353   -11.20353   -10.67018     0.00000    -0.00000     0.00000
  external pressure =      -11.03 kB  Pullay stress =        0.00 kB
 VOLUME and BASIS-vectors are now :
 -----------------------------------------------------------------------------
  energy-cutoff  :      600.00
  volume of cell :       67.83
      direct lattice vectors                 reciprocal lattice vectors
     0.000000000 -3.772064235  0.000000000     0.000000000 -0.265106832  0.104880110
    -3.772064235  0.000000000  0.000000000    -0.265106832  0.000000000 -0.104880110
     1.886032117 -1.886032117 -4.767348177     0.000000000  0.000000000 -0.209760219
  length of vectors
     3.772064235  3.772064235  5.462768798     0.285099053  0.285099053  0.209760219

VASP's OUTCAR for TiO2 (I4_1/amd), relaxed in r2SCAN+D4
  FREE ENERGIE OF THE ION-ELECTRON SYSTEM (eV)
  ---------------------------------------------------
  free  energy   TOTEN  =       -74.94847750 eV
  energy  without entropy=      -74.94847750  energy(sigma->0) =      -74.94847750
  Edisp (eV):   -0.45930
  in kB     -11.31922   -11.31922   -10.41504     0.00000     0.00000     0.00000
  external pressure =      -11.02 kB  Pullay stress =        0.00 kB
 VOLUME and BASIS-vectors are now :
 -----------------------------------------------------------------------------
  energy-cutoff  :      600.00
  volume of cell :       67.92
      direct lattice vectors                 reciprocal lattice vectors
     0.000000000 -3.770653131  0.000000000     0.000000000 -0.265206044  0.104658272
    -3.770653131  0.000000000  0.000000000    -0.265206044 -0.000000000 -0.104658272
     1.885326565 -1.885326565 -4.777453228    -0.000000000 -0.000000000 -0.209316544
  length of vectors
     3.770653131  3.770653131  5.471103350     0.285109803  0.285109803  0.209316544

VASP's OUTCAR for TiO2 (I4_1/amd), relaxed in r2SCAN+rVV10
  FREE ENERGIE OF THE ION-ELECTRON SYSTEM (eV)
  ---------------------------------------------------
  free  energy   TOTEN  =       -73.18216037 eV
  energy  without entropy=      -73.18216037  energy(sigma->0) =      -73.18216037
  in kB     -11.08111   -11.08111    -9.35400     0.00000     0.00000     0.00000
  external pressure =      -10.51 kB  Pullay stress =        0.00 kB
 VOLUME and BASIS-vectors are now :
 -----------------------------------------------------------------------------
  energy-cutoff  :      600.00
  volume of cell :       67.89
      direct lattice vectors                 reciprocal lattice vectors
     0.000000000 -3.775550603 -0.000000000    -0.000000000 -0.264862031  0.104987180
    -3.775550603  0.000000000 -0.000000000    -0.264862031  0.000000000 -0.104987180
     1.887775301 -1.887775301 -4.762486232     0.000000000  0.000000000 -0.209974360
  length of vectors
     3.775550603  3.775550603  5.459731338     0.284910869  0.284910869  0.209974360
